# A search for the voltage window for F1-1: Mg2SbP3O12

Its self-consistent runs, the preliminary ones and those for corrections included. Energies and band edges depend on the cutoff and k-points, and different programs and functionals share no zero
| Program | Functional | Cutoff (eV) | Cell | Å³/atom | k-points | Energy (eV) | Pressure (GPa) | Largest force (eV/Å) |
| --- | --- | --- | --- | --- | --- | --- | --- | --- |
| VASP | r2scan+rvv10 (spin) | 500 | Mg8P8O28 | 10.971 | 6 | −388.60160 |  | 0.1487 |
| VASP | r2scan+rvv10 | 600 | Mg8P8O28 | 10.720 | 4 | −388.78906 | 0.082 | 0.0201 |
| VASP | r2scan+rvv10 | 600 | Mg8P8O28 | 10.720 | 20 | −388.79124 | 0.060 | 0.0216 |
| VASP | r2scan+rvv10 (spin) | 500 | Sb2P2O10 | 12.502 | 12 | −153.68007 |  | 0.0448 |
| VASP | r2scan+rvv10 | 600 | Sb2P2O10 | 12.291 | 10 | −153.72319 | 0.168 | 0.0163 |
| VASP | r2scan+rvv10 | 600 | Sb2P2O10 | 12.291 | 44 | −153.72470 | 0.151 | 0.0181 |
| VASP | r2scan+rvv10 (spin) | 500 | Sb4O8 | 12.907 | 13 | −166.10136 |  | 0.0464 |
| VASP | r2scan+rvv10 | 600 | Sb4O8 | 12.703 | 12 | −166.12634 | 0.121 | 0.0139 |
| VASP | r2scan+rvv10 | 600 | Sb4O8 | 12.703 | 42 | −166.12334 | 0.100 | 0.0153 |
| VASP | r2scan+rvv10 (spin) | 500 | Sb8O12 | 16.799 | 8 | −300.57746 |  | 0.0768 |
| VASP | r2scan+rvv10 | 600 | Sb8O12 | 16.340 | 6 | −300.61836 | 0.065 | 0.0147 |
| VASP | r2scan+rvv10 | 600 | Sb8O12 | 16.340 | 18 | −300.62716 | 0.069 | 0.0167 |
| VASP | r2scan+rvv10 (spin) | 500 | Sb20P4O40 | 15.691 | 4 | −879.32398 |  | 0.1970 |
| VASP | r2scan+rvv10 | 600 | Sb20P4O40 | 14.855 | 4 | −879.77046 | 0.048 | 0.0237 |
| VASP | r2scan+rvv10 | 600 | Sb20P4O40 | 14.855 | 10 | −879.77194 | −0.011 | 0.0288 |
| VASP | r2scan+rvv10 (spin) | 500 | Mg2P2O7 | 10.669 | 17 | −97.13183 |  | 0.0728 |
| VASP | r2scan+rvv10 | 600 | Mg2P2O7 | 10.519 | 10 | −97.16400 | 0.011 | 0.0073 |
| VASP | r2scan+rvv10 | 600 | Mg2P2O7 | 10.519 | 63 | −97.16428 | 0.013 | 0.0072 |
| VASP | r2scan+rvv10 (spin) | 500 | Mg6P4O16 | 10.951 | 8 | −227.35536 |  | 0.0565 |
| VASP | r2scan+rvv10 | 600 | Mg6P4O16 | 10.754 | 6 | −227.43668 | −0.003 | 0.0147 |
| VASP | r2scan+rvv10 | 600 | Mg6P4O16 | 10.754 | 28 | −227.43723 | −0.013 | 0.0131 |
| VASP | r2scan+rvv10 (spin) | 500 | Mg2Sb4O12 | 11.262 | 9 | −214.78858 |  | 0.0418 |
| VASP | r2scan+rvv10 | 600 | Mg2Sb4O12 | 11.149 | 6 | −214.80941 | −0.001 | 0.0059 |
| VASP | r2scan+rvv10 | 600 | Mg2Sb4O12 | 11.149 | 18 | −214.81546 | 0.044 | 0.0054 |
| VASP | r2scan+rvv10 (spin) | 500 | Sb2P2O8 | 13.894 | 15 | −139.23306 |  | 0.0641 |
| VASP | r2scan+rvv10 | 600 | Sb2P2O8 | 13.441 | 11 | −139.27709 | 0.027 | 0.0063 |
| VASP | r2scan+rvv10 | 600 | Sb2P2O8 | 13.441 | 44 | −139.27680 | −0.020 | 0.0030 |
| VASP | r2scan+rvv10 (spin) | 500 | Mg2P4O12 | 11.293 | 11 | −160.15947 |  | 0.0497 |
| VASP | r2scan+rvv10 | 600 | Mg2P4O12 | 11.086 | 8 | −160.23072 | −0.024 | 0.0240 |
| VASP | r2scan+rvv10 | 600 | Mg2P4O12 | 11.086 | 34 | −160.23090 | −0.029 | 0.0241 |

Further known sources of error: forms, sites, paths or phases that the search missed.
